# Local structure and the atoms' vibrations: FeCuNiO3, polymorph S252

The nominal charges in FeCuNiO3 are Fe +2, Cu +2, Ni +2 and O -2.

Local structure and the atoms' vibrations of polymorph S252: near contacts, from the learned potential's harmonic phonons
| Pair | Contacts in the primitive cell | Mean length (Å) | Static variance (Å²) | Thermal σ² at 20 K (Å²) | At 300 K | Range of lengths (Å) | Range of σ² at 300 K |
| --- | --- | --- | --- | --- | --- | --- | --- |
| Fe–O | 48 | 2.030 | 0.0060 | 0.0034 | 0.0054 | 1.916 to 2.193 | 0.0033 to 0.0097 |
| Ni–O | 48 | 2.085 | 0.0036 | 0.0036 | 0.0057 | 1.989 to 2.171 | 0.0040 to 0.0075 |
| Cu–O | 16 | 1.843 | 0.0002 | 0.0022 | 0.0027 | 1.831 to 1.869 | 0.0026 to 0.0030 |

The atoms' vibrations in S252, where β is the reduced partition function ratio for a nominal isotope one unit heavier than the element's mean mass
| Element | Kinetic energy at 300 K (meV) | Mean force constant (N/m) | 1000 ln β per mass unit at 300 K | At 600 K |
| --- | --- | --- | --- | --- |
| O | 53.79 | 210 | 34.17 | 9.18 |
| Fe | 43.77 | 233 | 3.40 | 0.88 |
| Ni | 42.92 | 200 | 2.69 | 0.69 |
| Cu | 41.96 | 174 | 1.91 | 0.51 |

Limits and warnings
The motion is harmonic, so the peaks are symmetric. These values have no error bar of their own.
The potential has no spins, so magnetic order, its heat capacity and its coupling to the lattice are left out.
No separate long-range electric term is added to the phonons, so the splitting of longitudinal from transverse optical modes is missing at Γ and rough near it.

Wall time and hardware
The phonons, the pair distributions and the neutron spectra together, in the learned potential, for S252 (48 atoms in the cell): 95 s on one H100 and 20 CPU cores, both shared with up to five other calculations.
